# A search for the whole electrode reaction for F2-1: Al2ZnW3O13

Its self-consistent runs, the preliminary ones and those for corrections included. Energies and band edges depend on the cutoff and k-points, and different programs and functionals share no zero
| Program | Functional | Cutoff (eV) | Cell | Å³/atom | k-points | Energy (eV) | Pressure (GPa) | Largest force (eV/Å) |
| --- | --- | --- | --- | --- | --- | --- | --- | --- |
| VASP | r2scan+rvv10 (spin) | 500 | W8O24 | 13.453 | 10 | −637.95511 |  | 0.4422 |
| VASP | r2scan+rvv10 | 600 | W8O24 | 12.776 | 6 | −638.16616 | −0.119 | 0.0266 |
| VASP | r2scan+rvv10 | 600 | W8O24 | 12.776 | 26 | −638.22368 | −0.127 | 0.0668 |
| VASP | r2scan+rvv10 (spin) | 500 | Al4W2O12 | 9.630 | 9 | −254.64002 |  | 0.0987 |
| VASP | r2scan+rvv10 | 600 | Al4W2O12 | 9.557 | 6 | −254.68180 | −0.062 | 0.0104 |
| VASP | r2scan+rvv10 | 600 | Al4W2O12 | 9.557 | 24 | −254.68139 | −0.041 | 0.0110 |
| VASP | r2scan+rvv10 (spin) | 500 | Zn2W2O8 | 10.999 | 15 | −195.58660 |  | 0.2011 |
| VASP | r2scan+rvv10 | 600 | Zn2W2O8 | 10.852 | 14 | −195.61184 | 0.169 | 0.0097 |
| VASP | r2scan+rvv10 | 600 | Zn2W2O8 | 10.852 | 52 | −195.61154 | 0.136 | 0.0105 |
| VASP | r2scan+rvv10 (spin) | 500 | Li3Al2 | 16.378 | 13 | −26.30710 |  | 0.3037 |
| VASP | r2scan+rvv10 | 600 | Li3Al2 | 16.043 | 16 | −26.46804 | −0.002 | 0.0063 |
| VASP | r2scan+rvv10 | 600 | Li3Al2 | 16.043 | 72 | −26.45002 | 0.024 | 0.0553 |
| VASP | r2scan+rvv10 (spin) | 500 | Li2O1 | 7.961 | 16 | −19.90133 |  | 0.0000 |
| VASP | r2scan+rvv10 | 600 | Li2O1 | 7.968 | 10 | −19.90801 | 0.002 | 0.0000 |
| VASP | r2scan+rvv10 | 600 | Li2O1 | 7.968 | 35 | −19.90823 | 0.003 | 0.0000 |
| VASP | r2scan+rvv10 (spin) | 500 | Zn1Al1Li2 | 14.739 | 10 | −24.20387 |  | 0.0000 |
| VASP | r2scan+rvv10 | 600 | Zn1Al1Li2 | 14.553 | 10 | −24.21290 | −0.024 | 0.0000 |
| VASP | r2scan+rvv10 | 600 | Zn1Al1Li2 | 14.553 | 72 | −24.18685 | 0.190 | 0.0000 |
| VASP | r2scan+rvv10 (spin) | 500 | W1 | 15.936 | 20 | −53.06395 |  | 0.0000 |
| VASP | r2scan+rvv10 | 600 | W1 | 15.806 | 56 | −53.12511 | 0.123 | 0.0000 |
| VASP | r2scan+rvv10 (spin) | 500 | W1 | 15.806 | 104 | −53.12903 |  | 0.0000 |
| VASP | r2scan+rvv10 | 500 | W1 | 15.806 | 104 | −53.12903 |  | 0.0000 |
| VASP | r2scan+rvv10 | 600 | W1 | 15.806 | 220 | −53.14723 | −0.323 | 0.0000 |
| VASP | r2scan+rvv10 (spin) | 500 | Li2Zn2 | 14.240 | 10 | −25.86136 |  | 0.0000 |
| VASP | r2scan+rvv10 | 600 | Li2Zn2 | 14.127 | 10 | −25.86707 | 0.001 | 0.0000 |
| VASP | r2scan+rvv10 (spin) | 500 | Li2Zn2 | 14.127 | 22 | −25.86771 |  | 0.0000 |
| VASP | r2scan+rvv10 | 500 | Li2Zn2 | 14.127 | 22 | −25.86771 |  | 0.0000 |
| VASP | r2scan+rvv10 | 600 | Li2Zn2 | 14.127 | 73 | −25.89588 | −0.265 | 0.0000 |
| VASP | r2scan+rvv10 (spin) | 500 | Li40Al8O32 | 9.127 | 5 | −594.12028 |  | 0.1358 |
| VASP | r2scan+rvv10 | 600 | Li40Al8O32 | 9.089 | 4 | −594.29180 | 0.022 | 0.0240 |
| VASP | r2scan+rvv10 | 600 | Li40Al8O32 | 9.089 | 12 | −594.29353 | 0.022 | 0.0238 |
